# A search for hops corrected by DFT for S25: Li5H2NO2

Its self-consistent runs
| Program | Functional | Cutoff (eV) | Cell | Å³/atom | k-points | Energy (eV) | Pressure (GPa) | Largest force (eV/Å) |
| --- | --- | --- | --- | --- | --- | --- | --- | --- |
| VASP | r2scan+rvv10 (charge +2) | 600 | Li40O15N8H16 | 7.793 | 1 | −487.86274 | −2.074 | 0.9262 |
| VASP | r2scan+rvv10 (charge +2) | 600 | Li40O15N8H16 | 7.793 | 1 | −488.27654 | −1.845 | 0.4424 |
| VASP | r2scan+rvv10 (charge +2) | 600 | Li40O15N8H16 | 7.793 | 1 | −488.38129 | −1.495 | 0.1671 |
| VASP | r2scan+rvv10 (charge +2) | 600 | Li40O15N8H16 | 7.793 | 1 | −488.39941 | −1.476 | 0.1160 |
| VASP | r2scan+rvv10 (charge +2) | 600 | Li40O15N8H16 | 7.793 | 1 | −487.76161 | −2.130 | 0.8562 |
| VASP | r2scan+rvv10 (charge +2) | 600 | Li40O15N8H16 | 7.793 | 1 | −488.17485 | −1.719 | 0.2924 |
| VASP | r2scan+rvv10 (charge +2) | 600 | Li40O15N8H16 | 7.793 | 1 | −488.22350 | −1.650 | 0.0818 |
| VASP | r2scan+rvv10 (charge +2) | 600 | Li40O15N8H16 | 7.793 | 1 | −486.30185 | −0.761 | 0.4673 |
| VASP | r2scan+rvv10 (charge +2) | 600 | Li40O15N8H16 | 7.793 | 1 | −486.39346 | −0.697 | 0.2205 |
| VASP | r2scan+rvv10 (charge +2) | 600 | Li40O15N8H16 | 7.793 | 1 | −486.38865 | −0.543 | 0.2006 |
| VASP | r2scan+rvv10 (charge +2) | 600 | Li40O15N8H16 | 7.793 | 1 | −486.42383 | −0.482 | 0.4488 |
| VASP | r2scan+rvv10 (charge +2) | 600 | Li40O15N8H16 | 7.793 | 1 | −486.39597 | −0.604 | 0.0862 |
| VASP | r2scan+rvv10 (charge +2) | 600 | Li40O15N8H16 | 7.793 | 1 | −486.24800 | −0.928 | 0.4762 |
| VASP | r2scan+rvv10 (charge +2) | 600 | Li40O15N8H16 | 7.793 | 1 | −486.32850 | −0.884 | 0.1691 |
| VASP | r2scan+rvv10 (charge +2) | 600 | Li40O15N8H16 | 7.793 | 1 | −486.34092 | −0.849 | 0.1747 |
| VASP | r2scan+rvv10 (charge +2) | 600 | Li40O15N8H16 | 7.793 | 1 | −486.38136 | −1.195 | 0.3732 |
| VASP | r2scan+rvv10 (charge +2) | 600 | Li40O15N8H16 | 7.793 | 1 | −486.46822 | −0.983 | 0.2349 |
| VASP | r2scan+rvv10 (charge +2) | 600 | Li40O15N8H16 | 7.793 | 1 | −486.48688 | −0.997 | 0.2369 |
| VASP | r2scan+rvv10 (charge +2) | 600 | Li40O15N8H16 | 7.793 | 1 | −486.24166 | −0.686 | 0.2618 |
| VASP | r2scan+rvv10 (charge +2) | 600 | Li40O15N8H16 | 7.793 | 1 | −486.29996 | −0.561 | 0.1419 |
| VASP | r2scan+rvv10 (charge +2) | 600 | Li40O15N8H16 | 7.793 | 1 | −486.31332 | −0.849 | 0.3034 |
| VASP | r2scan+rvv10 (charge +2) | 600 | Li40O15N8H16 | 7.793 | 1 | −486.38384 | −0.712 | 0.1347 |
